# Optical properties: LiInAgAuI6, polymorph F3

The nominal charges in LiInAgAuI6 are Li +1, In +3, Ag +1, Au +1 and I -1.

Optical properties of LiInAgAuI6 in polymorph F3
Structure: F3-1 (P1), 40 atoms, standing for 73% of the weight at 300 K
That share includes any other orderings that were assigned to it
Method: independent electrons in r²SCAN+rVV10, shifted by 0.61 eV to HSE06's gap
Left out: excitons, local fields (not in the ±; a field response has them), transitions that need a phonon, spin–orbit coupling in the spectrum, bands over 23 eV up
Not converged: absorption just above the edge, and so its onset and a film's efficiency


VASP, diagonal of the static dielectric tensor before the shift (principal values and birefringence use the whole tensor)
     E(ev)        X           Y           Z
    0.000000    4.774045    4.810390    4.736974

VASP, HSE06's levels at the band edges (eV)
 k-point     5 :       0.5000    0.0000    0.0000
  band No.  band energies     occupation
    191       1.3078      2.00000
    192       1.4252      1.99943
    193       4.2944      0.00000
    194       4.3973      0.00000
 k-point     1 :       0.0000    0.0000    0.0000
  band No.  band energies     occupation
    191       1.0221      2.00000
    192       1.1086      2.00000
    193       4.1284      0.00000
    194       4.2941      0.00000

Direct transitions in r²SCAN+rVV10, with oscillator strengths f along x, y, z
lowest: 2.243 eV at (0.5, 0, 0), (I p 53%, Ag d 22% and Au d 20%) → (In s 51% and I p 39%), f = 0.0142, 0.0102, 0.0455
lowest with f ≥ 0.05: 2.388 eV at Γ, (I p 62%, Ag d 23% and Au d 13%) → (In s 45%, I p 37% and I s 11%), f = 0.1571, 0.0699, 0.1088

First and highest prominent peaks of the mean ε₂ below 13 eV
6.16 eV: 6.35, I p → I p 18% and I p → In p 12%

Colour of daylight after 10 µm (CIELAB)
after the shift: L* 100, a* -6, b* 10
with no shift: L* 79, a* 40, b* 135

Values (± is the change between k-meshes, and at least the last digit; the spectrum's two meshes share their count along a₃)
Gap in r²SCAN+rVV10 (eV): 2.10
Gap in HSE06 (eV): 2.70 ± 0.01
Least direct gap after the shift (eV): 2.85 ± 0.01
Gap in HSE06 with r²SCAN's spin–orbit change (eV): 2.63 ± 0.01
Mean electronic permittivity after the shift: 4.42 ± 0.01
Most that the missing bands could add to it, by the sum rule: 0.21
Mean permittivity with no shift: 4.77
Mean index at 589 nm: 2.215 ± 0.001
Birefringence at 589 nm without local fields: 0.106 ± 0.001
Abbe number: 12 ± 1
Energy at which absorption first reaches 1 per µm (eV): 2.97 ± 0.01
Absorption 0.5 eV above the least direct gap (1/µm): 6.3 ± 0.1
Exciton's radius in the hydrogen model (Å): 4.7 (under the model's least radius, 8; binding: no value)
Ideal solar efficiency of a 500 nm film (%): 4.7 ± 0.1
Solar limit of a perfect absorber with the same gap (%): 8.8 ± 0.1



Wall time and hardware
Rough PBE steps, only to start the orbitals (for the spectrum), in VASP at 600 eV, 40 atoms of F3-1 (P1), 7 k-points, 240 bands: 346 s on 60 CPU cores (Intel(R) Xeon(R) Processor)
r²SCAN+rVV10, self-consistent (for the spectrum), in VASP at 600 eV, 40 atoms of F3-1 (P1), 7 k-points, 240 bands: 830 s on 60 CPU cores (Intel(R) Xeon(R) Processor)
r²SCAN+rVV10, dielectric function at the held density (for the spectrum), in VASP at 600 eV, 40 atoms of F3-1 (P1), 7 k-points, 600 bands: 465 s on 60 CPU cores (Intel(R) Xeon(R) Processor)
r²SCAN+rVV10, dielectric function at the held density (for the spectrum), in VASP at 600 eV, 40 atoms of F3-1 (P1), 11 k-points, 600 bands: 721 s on 60 CPU cores (Intel(R) Xeon(R) Processor)
r²SCAN+rVV10, dipoles at single k-points at the held density (for the spectrum), in VASP at 600 eV, 40 atoms of F3-1 (P1), 3 k-points, 240 bands: 231 s on 60 CPU cores (Intel(R) Xeon(R) Processor)
Rough PBE steps, only to start the orbitals (for HSE06's gap; the 3 starts that it took to settle the electrons), in VASP at 500 eV, 40 atoms of F3-1 (P1), 4 k-points, 240 bands: 855 s on 30 CPU cores (Intel(R) Xeon(R) Processor)
r²SCAN, self-consistent (for HSE06's gap; the 4 passes that it took to settle the electrons), in VASP at 500 eV, 40 atoms of F3-1 (P1), 4 k-points, 240 bands: 3936 s on 30 CPU cores (Intel(R) Xeon(R) Processor)
r²SCAN, continued with the band edges' points (for HSE06's gap), in VASP at 500 eV, 40 atoms of F3-1 (P1), 5 k-points, 240 bands: 451 s on 30 CPU cores (Intel(R) Xeon(R) Processor)
HSE06, self-consistent from converged r²SCAN orbitals (for HSE06's gap), in VASP at 500 eV, 40 atoms of F3-1 (P1), 5 k-points, 220 bands: 3466 s on 30 CPU cores (Intel(R) Xeon(R) Processor)
Rough PBE steps, only to start the orbitals (for the error bar of HSE06's gap; the 2 starts that it took to settle the electrons), in VASP at 500 eV, 40 atoms of F3-1 (P1), 4 k-points, 240 bands: 560 s on 30 CPU cores (Intel(R) Xeon(R) Processor)
r²SCAN, self-consistent (for the error bar of HSE06's gap; the 2 passes that it took to settle the electrons), in VASP at 500 eV, 40 atoms of F3-1 (P1), 4 k-points, 240 bands: 2414 s on 30 CPU cores (Intel(R) Xeon(R) Processor)
r²SCAN, continued with the band edges' points (for the error bar of HSE06's gap), in VASP at 500 eV, 40 atoms of F3-1 (P1), 4 k-points, 240 bands: 165 s on 30 CPU cores (Intel(R) Xeon(R) Processor)
HSE06, self-consistent from converged r²SCAN orbitals (for the error bar of HSE06's gap), in VASP at 500 eV, 40 atoms of F3-1 (P1), 4 k-points, 225 bands: 934 s on 30 CPU cores (Intel(R) Xeon(R) Processor)
Rough PBE steps, only to start the orbitals (for the spin–orbit change; the 2 starts that it took to settle the electrons), in VASP at 500 eV, 40 atoms of F3-1 (P1), 4 k-points, 240 bands: 292 s on 60 CPU cores (AMD EPYC)
r²SCAN, self-consistent (for the spin–orbit change; the 2 passes that it took to settle the electrons), in VASP at 500 eV, 40 atoms of F3-1 (P1), 4 k-points, 240 bands: 1410 s on 60 CPU cores (AMD EPYC)
r²SCAN, continued with the band edges' points (for the spin–orbit change), in VASP at 500 eV, 40 atoms of F3-1 (P1), 4 k-points, 240 bands: 115 s on 60 CPU cores (AMD EPYC)
Rough PBE steps, only to start the orbitals of spinors (for the spin–orbit change), in VASP at 500 eV, 40 atoms of F3-1 (P1), 4 k-points, 465 bands: 525 s on 60 CPU cores (AMD EPYC)
r²SCAN with spin–orbit coupling, self-consistent (for the spin–orbit change), in VASP at 500 eV, 40 atoms of F3-1 (P1), 4 k-points, 465 bands: 872 s on 60 CPU cores (AMD EPYC)
r²SCAN with spin–orbit coupling, continued with the band edges' points (for the spin–orbit change), in VASP at 500 eV, 40 atoms of F3-1 (P1), 4 k-points, 465 bands: 392 s on 60 CPU cores (AMD EPYC)

Further known sources of error: the limited number of empty bands.
